# A search for the whole electrode reaction for F1-1: CsRbTlCoCl6

Its self-consistent runs, the preliminary ones and those for corrections included. Energies and band edges depend on the program, functional, cutoff and k-points
| Program | Functional | Cutoff (eV) | Cell | Å³/atom | k-points | Energy (eV) | Pressure (GPa) | Largest force (eV/Å) |
| --- | --- | --- | --- | --- | --- | --- | --- | --- |
| VASP | r2scan+rvv10 (spin) | 500 | Cs2Co2Cl6 | 27.299 | 6 | −131.00499 |  | 0.0088 |
| VASP | r2scan+rvv10 (spin) | 600 | Cs2Co2Cl6 | 26.248 | 6 | −131.12351 | 0.001 | 0.0036 |
| VASP | r2scan+rvv10 (spin) | 600 | Cs2Co2Cl6 | 26.248 | 28 | −131.12509 | −0.006 | 0.0037 |
| VASP | r2scan+rvv10 | 500 | Cs2Co2Cl6 | 26.248 | 12 | −128.09952 |  | 0.8186 |
| VASP | r2scan+rvv10 (spin) | 500 | Cs2Co2Cl6 | 26.248 | 12 | −131.03766 |  | 0.0003 |
| VASP | r2scan+rvv10 (spin) | 500 | Cs2Co2Cl6 | 26.248 | 12 | −130.34069 |  | 0.1349 |
| VASP | r2scan+rvv10 (spin) | 500 | Cs4Co4Cl12 | 26.248 | 12 | −261.13979 |  | 0.5335 |
| VASP | r2scan+rvv10 (spin) | 500 | Cs4Co4Cl12 | 26.248 | 15 | −262.08347 |  | 0.0437 |
| VASP | r2scan+rvv10 (spin) | 600 | Cs2Co2Cl6 | 26.248 | 15 | −131.12498 | −0.008 | 0.0041 |
| VASP | r2scan+rvv10 (spin) | 500 | Rb2Co2Cl6 | 25.426 | 6 | −109.78139 |  | 0.0050 |
| VASP | r2scan+rvv10 (spin) | 600 | Rb2Co2Cl6 | 24.511 | 6 | −109.89522 | 0.003 | 0.0035 |
| VASP | r2scan+rvv10 (spin) | 600 | Rb2Co2Cl6 | 24.511 | 28 | −109.89639 | 0.034 | 0.0050 |
| VASP | r2scan+rvv10 | 500 | Rb2Co2Cl6 | 24.511 | 12 | −106.97366 |  | 0.8282 |
| VASP | r2scan+rvv10 (spin) | 500 | Rb2Co2Cl6 | 24.511 | 12 | −109.81005 |  | 0.0026 |
| VASP | r2scan+rvv10 (spin) | 500 | Rb2Co2Cl6 | 24.511 | 12 | −109.12467 |  | 0.1271 |
| VASP | r2scan+rvv10 (spin) | 500 | Rb4Co4Cl12 | 24.511 | 12 | −219.92037 |  | 0.0647 |
| VASP | r2scan+rvv10 (spin) | 500 | Rb4Co4Cl12 | 24.511 | 8 | −219.65134 |  | 0.1847 |
| VASP | r2scan+rvv10 (spin) | 500 | Rb4Co4Cl12 | 24.511 | 15 | −219.63158 |  | 0.0425 |
| VASP | r2scan+rvv10 (spin) | 600 | Rb4Co4Cl12 | 24.511 | 12 | −219.83079 | −0.058 | 0.1864 |
| VASP | r2scan+rvv10 (spin) | 500 | Tl6Co2Cl10 | 28.305 | 5 | −421.84777 |  | 0.0484 |
| VASP | r2scan+rvv10 (spin) | 600 | Tl6Co2Cl10 | 27.155 | 4 | −422.01578 | 0.022 | 0.0009 |
| VASP | r2scan+rvv10 | 500 | Tl6Co2Cl10 | 27.155 | 5 | −416.55036 |  | 0.4251 |
| VASP | r2scan+rvv10 (spin) | 500 | Tl6Co2Cl10 | 27.155 | 5 | −421.90952 |  | 0.0041 |
| VASP | r2scan+rvv10 (spin) | 500 | Tl6Co2Cl10 | 27.155 | 5 | −421.91432 |  | 0.0065 |
| VASP | r2scan+rvv10 (spin) | 500 | Tl12Co4Cl20 | 27.155 | 4 | −843.81874 |  | 0.0074 |
| VASP | r2scan+rvv10 (spin) | 600 | Tl6Co2Cl10 | 27.155 | 12 | −422.01319 | 0.031 | 0.0054 |
| VASP | r2scan+rvv10 (spin) | 500 | Cs6Tl4Cl18 | 31.755 | 3 | −516.71070 |  | 0.0615 |
| VASP | r2scan+rvv10 | 600 | Cs6Tl4Cl18 | 30.351 | 2 | −516.83233 | −0.008 | 0.0111 |
| VASP | r2scan+rvv10 | 600 | Cs6Tl4Cl18 | 30.351 | 8 | −516.84186 | 0.039 | 0.0120 |
| VASP | r2scan+rvv10 (spin) | 500 | Rb12Tl4Cl24 | 31.671 | 4 | −610.80005 |  | 0.0464 |
| VASP | r2scan+rvv10 | 600 | Rb12Tl4Cl24 | 30.689 | 3 | −610.92140 | 0.014 | 0.0096 |
| VASP | r2scan+rvv10 | 600 | Rb12Tl4Cl24 | 30.689 | 10 | −610.92595 | 0.064 | 0.0086 |
| VASP | r2scan+rvv10 (spin) | 500 | Li1Cl1 | 16.998 | 10 | −14.03082 |  | 0.0000 |
| VASP | r2scan+rvv10 | 600 | Li1Cl1 | 16.451 | 10 | −14.03993 | −0.006 | 0.0000 |
| VASP | r2scan+rvv10 | 600 | Li1Cl1 | 16.451 | 35 | −14.04104 | 0.012 | 0.0000 |
| VASP | r2scan+rvv10 (spin) | 500 | Cs4Li8Cl12 | 26.116 | 5 | −258.73654 |  | 0.0319 |
| VASP | r2scan+rvv10 | 600 | Cs4Li8Cl12 | 25.252 | 5 | −258.84264 | −0.019 | 0.0079 |
| VASP | r2scan+rvv10 | 600 | Cs4Li8Cl12 | 25.252 | 12 | −258.84341 | −0.018 | 0.0076 |
| VASP | r2scan+rvv10 (spin) | 500 | Rb2Li2Cl4 | 26.829 | 10 | −80.35266 |  | 0.0052 |
| VASP | r2scan+rvv10 | 600 | Rb2Li2Cl4 | 26.085 | 10 | −80.37806 | 0.016 | 0.0108 |
| VASP | r2scan+rvv10 | 600 | Rb2Li2Cl4 | 26.085 | 28 | −80.37831 | 0.033 | 0.0283 |
| VASP | r2scan+rvv10 (spin) | 500 | Cs4Li4Cl8 | 29.971 | 6 | −202.62804 |  | 0.0384 |
| VASP | r2scan+rvv10 | 600 | Cs4Li4Cl8 | 28.847 | 6 | −202.69002 | 0.037 | 0.0161 |
| VASP | r2scan+rvv10 | 600 | Cs4Li4Cl8 | 28.847 | 16 | −202.69033 | 0.059 | 0.0146 |
| VASP | r2scan+rvv10 (spin) | 500 | Rb4Li2Cl6 | 28.178 | 9 | −132.58540 |  | 0.0151 |
| VASP | r2scan+rvv10 | 600 | Rb4Li2Cl6 | 27.317 | 9 | −132.62634 | 0.021 | 0.0048 |
| VASP | r2scan+rvv10 | 600 | Rb4Li2Cl6 | 27.317 | 18 | −132.62658 | 0.041 | 0.0049 |
| VASP | r2scan+rvv10 (spin) | 500 | Co1 | 11.031 | 29 | −13.90649 |  | 0.0000 |
| VASP | r2scan+rvv10 (spin) | 600 | Co1 | 10.802 | 72 | −13.93967 | 0.095 | 0.0000 |
| VASP | r2scan+rvv10 | 500 | Co1 | 10.802 | 145 | −13.08435 |  | 0.0000 |
| VASP | r2scan+rvv10 (spin) | 500 | Co1 | 10.802 | 145 | −13.90750 |  | 0.0000 |
| VASP | r2scan+rvv10 (spin) | 500 | Co2 | 10.802 | 85 | −26.53914 |  | 0.0000 |
| VASP | r2scan+rvv10 (spin) | 500 | Co2 | 10.802 | 333 | −27.11464 |  | 0.0000 |
| VASP | r2scan+rvv10 (spin) | 500 | Co4 | 10.802 | 45 | −54.14052 |  | 0.0000 |
| VASP | r2scan+rvv10 (spin) | 500 | Co4 | 10.802 | 115 | −54.27641 |  | 1.3385 |
| VASP | r2scan+rvv10 (spin) | 600 | Co1 | 10.802 | 328 | −13.94200 | 0.957 | 0.0000 |
| VASP | r2scan+rvv10 (spin) | 500 | Tl2 | 30.005 | 18 | −105.02518 |  | 0.0000 |
| VASP | r2scan+rvv10 | 600 | Tl2 | 29.203 | 36 | −105.19971 | 0.012 | 0.0000 |
| VASP | r2scan+rvv10 | 600 | Tl2 | 29.203 | 180 | −105.20740 | −0.082 | 0.0000 |
| VASP | r2scan+rvv10 | 600 | Tl2 | 29.172 | 180 | −105.22096 | −0.013 | 0.0000 |
